# A swap for F1-1: BaSrHgPbO4

Its self-consistent runs, the preliminary ones and those for corrections included. Energies and band edges depend on the cutoff and k-points, and different programs and functionals share no zero. A gap that is reported also takes in k-points off these meshes
| Program | Functional | Cutoff (eV) | Cell | Å³/atom | k-points | Energy (eV) | Band edges on its mesh (eV) | Pressure (GPa) | Largest force (eV/Å) |
| --- | --- | --- | --- | --- | --- | --- | --- | --- | --- |
| Our DFT code | r2scan+rvv10 | 500 | Ba1Sr1Pb1Hg1O4 | 19.245 | 23 | −37536.49146 | 8.0213 10.6791 | −0.165 | 0.0578 |
| Our DFT code | r2scan+rvv10 | 500 | Ba1Sr1Pb1Hg1O4 | 19.207 | 23 | −37536.49176 | 8.0555 10.7138 | −0.004 | 0.0026 |
| Our DFT code | r2scan+rvv10 | 500 | Ba1Sr1Pb1Hg1O4 | 19.207 | 80 | −37536.49178 | 8.0757 10.7593 | −0.004 | 0.0026 |
| Our DFT code | r2scan+rvv10 | 500 | Pb9Ba9Sr9Hg9O36 | 19.207 | 4 | −337827.82672 | 8.1957 10.6847 | −0.182 | 0.0044 |
| Our DFT code | r2scan+rvv10 (spin) | 500 | Pb9Ba9Sr9Hg9O36 | 19.207 | 4 | −337827.82672 | 8.1957 10.6847 | −0.182 | 0.0043 |
| Our DFT code | r2scan+rvv10 | 500 | Sr9Ba9Pb9Hg9O36 | 19.207 | 4 | −337828.23469 | 8.0902 10.7607 | 0.077 | 0.0163 |
| Our DFT code | r2scan+rvv10 (spin) | 500 | Sr9Ba9Pb9Hg9O36 | 19.207 | 4 | −337828.23469 | 8.0903 10.7607 | 0.077 | 0.0163 |
| Our DFT code | r2scan+rvv10 (spin) | 500 | Sr9Ba9Pb9Hg9O36 | 19.207 | 4 | −337828.23469 | 8.0902 10.7607 | 0.077 | 0.0163 |
| Our DFT code | r2scan+rvv10 | 500 | Sr9Ba9Pb9Hg9O36 | 19.207 | 4 | −337828.18761 | 8.0803 10.7970 | 0.091 | 0.0049 |
| Our DFT code | r2scan+rvv10 (spin) | 500 | Sr9Ba9Pb9Hg9O36 | 19.207 | 4 | −337828.18761 | 8.0803 10.7970 | 0.091 | 0.0049 |
| Our DFT code | r2scan+rvv10 | 500 | Ba1Sr1Pb1Hg1O4 | 19.207 | 43 | −37536.49178 | 8.0718 10.7138 | −0.004 | 0.0027 |
| Our DFT code | r2scan+rvv10 | 500 | Ba1Sr1Pb1Hg1O4 | 19.207 | 23 | −37536.49179 | 8.0413 10.7138 |  |  |
| Our DFT code | r2scan+rvv10 | 500 | Ba1Sr1Pb1Hg1O4 | 19.207 | 28 | −37536.49178 | 8.0779 10.8115 | −0.005 | 0.0031 |
| Our DFT code | r2scan+rvv10 | 500 | Sr9Ba9Pb9Hg9O36 | 19.207 | 10 | −337828.23458 | 8.0851 10.7049 | 0.078 | 0.0169 |
| Our DFT code | r2scan+rvv10 | 500 | Sr9Ba9Pb9Hg9O36 | 19.207 | 7 | −337828.18749 | 8.0755 10.7088 | 0.091 | 0.0051 |
| Our DFT code | r2scan+rvv10 | 500 | Ba9Sr9Pb9Hg9O36 | 19.207 | 4 | −337828.42593 | 8.0785 10.8113 | −0.009 | 0.0067 |
